# Phonons of F2-1 in DFT: TaVAu2O6

Calculated with VASP (r²SCAN+rVV10) and phonopy.

## The displacements

| Run | Atom | Displacement (Å) | Energy above the undisplaced cell (meV) | Restoring force over displacement (eV/Å²) | Electronic steps |
| --- | --- | --- | --- | --- | --- |
| 1 | O 1 | 0.0172 0.0050 −0.0088 | 1.97 | 8.753 | 17 |
| 2 | O 1 | 0.0039 −0.0096 −0.0171 | 4.13 | 20.334 | 17 |
| 3 | O 1 | −0.0143 0.0140 −0.0001 | 3.58 | 17.671 | 17 |
| 4 | O 6 | 0.0172 0.0050 −0.0088 | 8.39 | 41.509 | 17 |
| 5 | O 6 | 0.0039 −0.0096 −0.0171 | 3.06 | 15.093 | 17 |
| 6 | O 6 | −0.0143 0.0140 −0.0001 | 4.50 | 22.149 | 17 |
| 7 | O 11 | 0.0172 0.0050 −0.0088 | 1.19 | 5.298 | 17 |
| 8 | O 11 | 0.0039 −0.0096 −0.0171 | 1.05 | 4.583 | 17 |
| 9 | O 11 | −0.0143 0.0140 −0.0001 | 5.84 | 28.507 | 17 |
| 10 | O 16 | 0.0172 0.0050 −0.0088 | 2.16 | 10.104 | 17 |
| 11 | O 16 | 0.0039 −0.0096 −0.0171 | 3.80 | 18.347 | 17 |
| 12 | O 16 | −0.0143 0.0140 −0.0001 | 1.33 | 6.003 | 16 |
| 13 | O 21 | 0.0172 0.0050 −0.0088 | 5.29 | 27.580 | 17 |
| 14 | O 21 | 0.0039 −0.0096 −0.0171 | 1.76 | 8.626 | 17 |
| 15 | O 21 | −0.0143 0.0140 −0.0001 | 4.24 | 19.156 | 17 |
| 16 | O 36 | 0.0172 0.0050 −0.0088 | 3.13 | 15.365 | 17 |
| 17 | O 36 | 0.0039 −0.0096 −0.0171 | 1.12 | 4.601 | 17 |
| 18 | O 36 | −0.0143 0.0140 −0.0001 | 2.55 | 11.636 | 17 |
| 19 | O 46 | 0.0172 0.0050 −0.0088 | 2.62 | 11.785 | 17 |
| 20 | O 46 | 0.0039 −0.0096 −0.0171 | 4.46 | 21.609 | 16 |
| 21 | O 46 | −0.0143 0.0140 −0.0001 | 1.88 | 9.614 | 16 |
| 22 | V 61 | 0.0172 0.0050 −0.0088 | 8.84 | 45.277 | 17 |
| 23 | V 61 | 0.0039 −0.0096 −0.0171 | 8.69 | 42.682 | 17 |
| 24 | V 61 | −0.0143 0.0140 −0.0001 | 8.89 | 42.028 | 17 |
| 25 | Ta 71 | 0.0172 0.0050 −0.0088 | 8.38 | 43.041 | 17 |
| 26 | Ta 71 | 0.0039 −0.0096 −0.0171 | 6.20 | 31.757 | 17 |
| 27 | Ta 71 | −0.0143 0.0140 −0.0001 | 7.23 | 35.129 | 17 |
| 28 | Au 81 | 0.0172 0.0050 −0.0088 | 5.22 | 25.482 | 17 |
| 29 | Au 81 | 0.0039 −0.0096 −0.0171 | 1.68 | 7.779 | 22 |
| 30 | Au 81 | −0.0143 0.0140 −0.0001 | 4.24 | 20.531 | 16 |
| 31 | Au 86 | 0.0172 0.0050 −0.0088 | 2.99 | 14.306 | 16 |
| 32 | Au 86 | 0.0039 −0.0096 −0.0171 | 1.29 | 5.795 | 15 |
| 33 | Au 86 | −0.0143 0.0140 −0.0001 | 3.28 | 15.720 | 16 |
| 34 | Au 91 | 0.0172 0.0050 −0.0088 | 2.38 | 11.261 | 17 |
| 35 | Au 91 | 0.0039 −0.0096 −0.0171 | 1.18 | 5.129 | 23 |
| 36 | Au 91 | −0.0143 0.0140 −0.0001 | 2.34 | 11.129 | 17 |
| 37 | O 1 | −0.0172 −0.0050 0.0088 | 1.86 | 9.096 | 17 |
| 38 | O 1 | −0.0039 0.0096 0.0171 | 4.08 | 19.437 | 17 |
| 39 | O 1 | 0.0143 −0.0140 0.0001 | 3.96 | 18.725 | 16 |
| 40 | O 6 | −0.0172 −0.0050 0.0088 | 8.03 | 39.336 | 17 |
| 41 | O 6 | −0.0039 0.0096 0.0171 | 3.12 | 14.489 | 17 |
| 42 | O 6 | 0.0143 −0.0140 0.0001 | 4.61 | 22.088 | 17 |
| 43 | O 21 | −0.0172 −0.0050 0.0088 | 5.72 | 26.141 | 17 |
| 44 | O 21 | −0.0039 0.0096 0.0171 | 2.02 | 8.888 | 17 |
| 45 | O 21 | 0.0143 −0.0140 0.0001 | 3.90 | 20.254 | 17 |
| 46 | O 36 | −0.0172 −0.0050 0.0088 | 3.35 | 15.725 | 17 |
| 47 | O 36 | −0.0039 0.0096 0.0171 | 0.98 | 4.623 | 17 |
| 48 | O 36 | 0.0143 −0.0140 0.0001 | 2.37 | 11.647 | 16 |
| 49 | O 46 | −0.0172 −0.0050 0.0088 | 2.40 | 11.998 | 17 |
| 50 | O 46 | −0.0039 0.0096 0.0171 | 4.81 | 23.361 | 17 |
| 51 | O 46 | 0.0143 −0.0140 0.0001 | 2.15 | 9.192 | 17 |
| 52 | V 61 | −0.0172 −0.0050 0.0088 | 9.78 | 46.512 | 17 |
| 53 | V 61 | −0.0039 0.0096 0.0171 | 8.75 | 43.142 | 16 |
| 54 | V 61 | 0.0143 −0.0140 0.0001 | 8.25 | 42.308 | 17 |
| 55 | Ta 71 | −0.0172 −0.0050 0.0088 | 8.50 | 40.145 | 17 |
| 56 | Ta 71 | −0.0039 0.0096 0.0171 | 6.58 | 30.860 | 17 |
| 57 | Ta 71 | 0.0143 −0.0140 0.0001 | 6.88 | 34.182 | 17 |
| 58 | Au 91 | −0.0172 −0.0050 0.0088 | 2.41 | 11.387 | 16 |
| 59 | Au 91 | −0.0039 0.0096 0.0171 | 1.13 | 5.113 | 20 |
| 60 | Au 91 | 0.0143 −0.0140 0.0001 | 2.40 | 11.317 | 20 |
| 61 | O 11 | −0.0172 −0.0050 0.0088 | 1.19 | 5.301 | 17 |
| 62 | O 11 | −0.0039 0.0096 0.0171 | 1.06 | 4.586 | 17 |
| 63 | O 11 | 0.0143 −0.0140 0.0001 | 5.83 | 28.509 | 17 |
| 64 | O 16 | −0.0172 −0.0050 0.0088 | 2.16 | 10.105 | 17 |
| 65 | O 16 | −0.0039 0.0096 0.0171 | 3.81 | 18.356 | 17 |
| 66 | O 16 | 0.0143 −0.0140 0.0001 | 1.33 | 6.005 | 17 |
| 67 | Au 81 | −0.0172 −0.0050 0.0088 | 5.22 | 25.492 | 17 |
| 68 | Au 81 | −0.0039 0.0096 0.0171 | 1.68 | 7.789 | 27 |
| 69 | Au 81 | 0.0143 −0.0140 0.0001 | 4.23 | 20.534 | 17 |
| 70 | Au 86 | −0.0172 −0.0050 0.0088 | 2.99 | 14.310 | 16 |
| 71 | Au 86 | −0.0039 0.0096 0.0171 | 1.29 | 5.798 | 16 |
| 72 | Au 86 | 0.0143 −0.0140 0.0001 | 3.28 | 15.719 | 17 |

## The run that the report quotes

```
DAV:  11    -0.219609492013E+04    0.56259E-03   -0.35009E-03 18040   0.373E-01    0.332E-01
DAV:  12    -0.219609493178E+04   -0.11643E-04   -0.85896E-04 17368   0.133E-01    0.274E-01
DAV:  13    -0.219609490813E+04    0.23644E-04   -0.23330E-04 16224   0.579E-02    0.181E-01
DAV:  14    -0.219609492646E+04   -0.18326E-04   -0.24505E-04 16472   0.648E-02    0.444E-02
DAV:  15    -0.219609493530E+04   -0.88389E-05   -0.79237E-05 15576   0.478E-02    0.482E-02
DAV:  16    -0.219609492865E+04    0.66498E-05   -0.13779E-05  8648   0.320E-02    0.253E-02
DAV:  17    -0.219609492763E+04    0.10209E-05   -0.67241E-06  7632   0.229E-02
   1 F= -.21960949E+04 E0= -.21960949E+04  d E =-.398245E-78
```

```
  FREE ENERGIE OF THE ION-ELECTRON SYSTEM (eV)
  ---------------------------------------------------
  free  energy   TOTEN  =     -2196.09492763 eV

  energy  without entropy=    -2196.09492763  energy(sigma->0) =    -2196.09492763
 POSITION                                       TOTAL-FORCE (eV/Angst)
 -----------------------------------------------------------------------------------
      3.83536      1.46201     -7.35029         0.009432      0.014057      0.001137
      4.99938      1.46201    -12.52614        -0.006624      0.001177     -0.004368
      3.83536      7.25051     -7.35029        -0.004585     -0.000244     -0.003964
     -5.05051      4.35626     -7.38163        -0.005710      0.003080     -0.003710
      2.67133      1.46201     -2.17445        -0.011057      0.002863     -0.005051
      4.30448      2.89425    -10.26077        -0.004600     -0.001062      0.000658
      3.14045      8.68275     -5.08493        -0.003683     -0.000791     -0.005090
     -5.74542      5.78850     -5.11627        -0.003011     -0.000674     -0.006042
      4.30448     -2.89425    -10.26077        -0.003459     -0.000754     -0.004434
      3.14045      2.89425     -5.08493         0.030724     -0.000747     -0.018342
      5.60696      1.44713     -5.16018        -0.001382      0.018868     -0.021279
      6.77099      1.44712    -10.33602        -0.007599      0.004639      0.000297
     -4.44293      4.34138     -0.01567         0.002282     -0.005794      0.001716
     -3.27890      4.34138     -5.19151        -0.010966      0.016472     -0.006943
     -2.11488      4.34138    -10.36736         0.000525     -0.000730      0.000116
      5.60696      4.34137     -5.16017        -0.003588     -0.020511     -0.020347
     -3.27890      1.44713     -5.19151        -0.014807     -0.010905     -0.007304
     -2.11488      1.44713    -10.36736        -0.000586     -0.001164     -0.000412
     -3.27890      7.23563     -5.19151         0.004156      0.008951      0.002676
      6.77099     -1.44712    -10.33602        -0.005297     -0.007051     -0.002543
      6.16160      2.89425     -7.55093        -0.501322     -0.013279     -0.040561
      7.32563      2.89425    -12.72678         0.011504     -0.000607     -0.002505
     -3.88829      5.78850     -2.40643         0.012891     -0.000625     -0.002402
     -2.72426      5.78850     -7.58227         0.012948      0.000707     -0.003062
      7.32563     -2.89425    -12.72678         0.015789     -0.000323     -0.005111
      6.21635      0.00000     -7.94526        -0.013704      0.008183      0.009260
      7.38038      0.00000    -13.12111        -0.011656     -0.001025      0.000487
     -3.83354      2.89425     -2.80076        -0.022842     -0.005435      0.008073
     -2.66952      2.89425     -7.97660        -0.014512      0.000282      0.002264
     -3.83354      8.68275     -2.80076        -0.008091      0.001773      0.000165
      8.54259      1.43224     -8.14590        -0.069596      0.057812      0.061736
     -0.34327     -1.46201     -8.17724         0.006055     -0.007393     -0.000340
     -1.50730      4.32649     -3.00140         0.004642      0.009822      0.007210
     -0.34327      4.32649     -8.17724         0.006454     -0.003262      0.002642
      0.82076      4.32649    -13.35309         0.004721     -0.003762      0.000017
     -0.34327      7.25051     -8.17724         0.005139     -0.002228      0.005856
      9.70662     -1.43224    -13.32175         0.004416      0.001950      0.001733
     -1.50730      1.46201     -3.00140        -0.104629     -0.174802      0.107426
     -0.34327      1.46201     -8.17724         0.006694      0.003728      0.003139
     -1.50730      7.25051     -3.00140         0.006191      0.007268      0.000949
      3.83536      4.32649     -7.35029         0.008298     -0.016693      0.001603
      4.99938      4.32649    -12.52614        -0.007058     -0.002308     -0.004961
     -6.21454      7.22074     -2.20579        -0.008236     -0.003186     -0.004549
      3.83536     -1.46201     -7.35029        -0.004726      0.003436     -0.007430
      4.99938     -1.46201    -12.52614        -0.004625      0.000211     -0.006108
      4.23775      0.00000     -9.72798        -0.008290      0.002386     -0.003343
      3.07372      5.78850     -4.55213        -0.008887      0.000687     -0.007979
      4.23775      5.78850     -9.72798        -0.008712      0.000626     -0.004953
     -4.64811      2.89425     -9.75932        -0.012502      0.001924     -0.012061
      3.07372      0.00000     -4.55213        -0.008302      0.002329     -0.008059
     -0.81239      8.68275     -5.26676        -0.001377      0.005575      0.003818
      9.23750      0.00000    -10.41127         0.002863     -0.000531      0.004427
      0.35164     -2.89425    -10.44261        -0.002017     -0.002971      0.007778
     -0.81239      2.89425     -5.26676         0.009219      0.005773     -0.000723
      0.35164      2.89425    -10.44261         0.004955      0.000936      0.004803
      8.14020      2.89425     -5.76822        -0.036039     -0.013053      0.165504
     -0.74567     -0.00000     -5.79956         0.011158     -0.002125     -0.000255
      0.41836     -0.00000    -10.97540         0.010235     -0.001747      0.009206
     -0.74567      5.78850     -5.79956         0.010309     -0.000446      0.008343
      0.41836      5.78850    -10.97540         0.009333     -0.001864      0.004986
      7.81202      2.88928     -7.40017         0.873356      0.163189     -0.355490
     -1.05660     -0.00000     -7.44034         0.026205      0.002515      0.012252
     -2.22063      5.78850     -2.26449         0.027896     -0.005860      0.000703
     -1.05660      5.78850     -7.44034         0.026752      0.001910      0.003036
      8.99329     -2.89425    -12.58484         0.024968      0.002036      0.010118
      4.54868      0.00000     -8.08720        -0.039059     -0.018771     -0.009673
      5.71271      0.00000    -13.26304        -0.029225     -0.001002     -0.001485
      4.54868      5.78850     -8.08720        -0.029330      0.016239     -0.009503
     -4.33718      2.89425     -8.11854        -0.026015     -0.000989     -0.000381
     -5.50121      8.68275     -2.94269        -0.033384     -0.001386     -0.002914
      7.68066      0.00000     -9.47954         0.036499      0.017523     -0.005597
      8.84469     -0.00000    -14.65539         0.018927      0.023199      0.000361
     -2.36923      2.89425     -4.33504         0.051745     -0.051511      0.022440
     -1.20520      2.89425     -9.51088         0.007982      0.000032     -0.011462
     -2.36923      8.68275     -4.33504         0.013355     -0.026430      0.005641
      4.69728      2.89425     -6.01665        -0.138067      0.004341      0.095171
      5.86131      2.89425    -11.19250         0.003833      0.006992      0.005276
     -5.35261      5.78850     -0.87215        -0.009955      0.005335      0.010750
     -4.18858      5.78850     -6.04799        -0.007173     -0.011826      0.015911
      5.86131     -2.89425    -11.19250        -0.010473      0.000772      0.014932
      1.16403      8.68275     -5.17584         0.003463     -0.000575      0.000010
      1.16403     -2.89425     -5.17584        -0.000937      0.000349     -0.000368
      2.32806     -2.89425    -10.35169         0.001122     -0.000683     -0.000539
      1.16403      2.89425     -5.17584        -0.008548     -0.000094     -0.001380
      2.32806      2.89425    -10.35169        -0.001970     -0.000058      0.000344
      0.00000      0.00000     -0.00000         0.017914     -0.000476      0.006847
      1.16403      0.00000     -5.17584        -0.004232     -0.000159      0.000480
      2.32806     -0.00000    -10.35169        -0.000741     -0.000135     -0.000246
      1.16403      5.78850     -5.17585        -0.000709     -0.000239     -0.000192
      2.32806      5.78850    -10.35169        -0.000712      0.000522     -0.000130
      1.74604      7.25088     -7.76377        -0.000881      0.003633     -0.000052
      1.74604     -4.32612     -7.76377         0.001284      0.003713      0.001328
      0.58201      1.46238     -2.58792        -0.034508     -0.004137     -0.005188
      1.74604      1.46238     -7.76377        -0.004180      0.003973     -0.000612
      2.91007      1.46238    -12.93961         0.000384      0.003028      0.000113
      1.74604     10.11462     -7.76377        -0.014466      0.002391     -0.002541
      1.74604     -1.46238     -7.76377        -0.000920     -0.003327      0.000138
      0.58201      4.32612     -2.58792        -0.002943     -0.004053     -0.000838
      1.74604      4.32612     -7.76377        -0.004778     -0.003972     -0.001521
      2.91007      4.32612    -12.93961         0.000666     -0.003428      0.000466
 -----------------------------------------------------------------------------------
    total drift:                                0.001254      0.000450     -0.000019
```

## Frequencies at the wave vectors that the supercell holds, in THz

(0.200, −0.400, −0.400): 1.45 1.65 1.96 2.10 2.25 2.31 2.43 2.48 2.60 2.75 2.95 3.12 3.21 3.27 3.58 4.54 4.67 5.16 5.41 5.63 5.69 6.14 6.49 6.68 6.76 6.83 7.11 7.37 7.82 7.94 8.35 8.45 8.66 9.10 9.67 9.92 10.10 10.51 11.02 11.20 11.67 12.25 12.51 13.52 14.27 14.49 14.79 15.69 20.03 20.33 21.02 21.25 23.27 24.55 24.70 25.17 26.10 26.17 28.78 29.13

(−0.400, −0.200, −0.200): 1.61 1.78 1.81 1.94 2.00 2.12 2.18 2.34 2.53 2.68 2.72 3.24 3.50 3.64 3.71 4.54 4.70 4.79 5.11 5.33 5.52 5.79 6.17 6.68 6.73 6.87 7.09 7.18 7.41 8.00 8.18 8.48 8.71 9.08 9.41 10.09 10.35 10.64 11.15 11.25 11.53 12.23 12.48 13.45 14.44 14.52 14.92 15.72 19.73 19.97 20.53 21.40 22.78 24.47 24.61 25.19 26.21 26.48 28.34 29.35

Further known sources of error: the phonons' missing dipole–dipole term.
